# A search for the whole electrode reaction for S2: LiAgH2O2

Its self-consistent runs, the preliminary ones and those for corrections included. Energies and band edges depend on the cutoff and k-points, and different programs and functionals share no zero
| Program | Functional | Cutoff (eV) | Cell | Å³/atom | k-points | Energy (eV) | Pressure (GPa) | Largest force (eV/Å) |
| --- | --- | --- | --- | --- | --- | --- | --- | --- |
| VASP | r2scan+rvv10 (spin) | 500 | Ag4O4 | 13.552 | 18 | −99.57934 |  | 0.1103 |
| VASP | r2scan+rvv10 | 600 | Ag4O4 | 13.213 | 18 | −99.66034 | 0.028 | 0.0141 |
| VASP | r2scan+rvv10 | 600 | Ag4O4 | 13.213 | 82 | −99.67556 | 0.003 | 0.0161 |
| VASP | r2scan+rvv10 | 600 | Ag4O4 | 13.213 | 56 | −99.67621 | −0.004 | 0.0181 |
| VASP | r2scan+rvv10 (spin) | 500 | Ag6O2 | 15.246 | 13 | −125.16731 |  | 0.0691 |
| VASP | r2scan+rvv10 | 600 | Ag6O2 | 14.980 | 14 | −125.28953 | 0.043 | 0.0088 |
| VASP | r2scan+rvv10 (spin) | 500 | Ag6O2 | 14.980 | 37 | −125.18265 |  | 0.0226 |
| VASP | r2scan+rvv10 | 500 | Ag6O2 | 14.980 | 37 | −125.18265 |  | 0.0228 |
| VASP | r2scan+rvv10 | 600 | Ag6O2 | 14.980 | 65 | −125.28565 | 0.066 | 0.0145 |
| VASP | r2scan+rvv10 (spin) | 500 | Li8H8O8 | 7.588 | 9 | −145.86341 |  | 0.0946 |
| VASP | r2scan+rvv10 | 600 | Li8H8O8 | 7.556 | 7 | −145.95356 | −0.006 | 0.0033 |
| VASP | r2scan+rvv10 | 600 | Li8H8O8 | 7.556 | 20 | −145.95392 | −0.167 | 0.0033 |
| VASP | r2scan+rvv10 (spin) | 500 | Li2H6O4 | 7.733 | 30 | −68.22255 |  | 0.1504 |
| VASP | r2scan+rvv10 | 600 | Li2H6O4 | 7.329 | 22 | −68.28699 | 0.141 | 0.0327 |
| VASP | r2scan+rvv10 | 600 | Li2H6O4 | 7.329 | 132 | −68.28717 | −0.050 | 0.0341 |
| VASP | r2scan+rvv10 (spin) | 500 | Li16Ag10 | 16.644 | 4 | −255.78472 |  | 0.0268 |
| VASP | r2scan+rvv10 | 600 | Li16Ag10 | 16.288 | 4 | −256.07207 | 0.005 | 0.0150 |
| VASP | r2scan+rvv10 (spin) | 500 | Li16Ag10 | 16.288 | 8 | −255.66946 |  | 0.0608 |
| VASP | r2scan+rvv10 | 500 | Li16Ag10 | 16.288 | 8 | −255.66945 |  | 0.0631 |
| VASP | r2scan+rvv10 | 600 | Li16Ag10 | 16.288 | 10 | −255.95654 | 0.003 | 0.0563 |
| VASP | r2scan+rvv10 (spin) | 500 | Li1H1 | 8.104 | 20 | −8.42751 |  | 0.0000 |
| VASP | r2scan+rvv10 | 600 | Li1H1 | 8.014 | 16 | −8.43561 | 0.008 | 0.0000 |
| VASP | r2scan+rvv10 | 600 | Li1H1 | 8.014 | 56 | −8.43626 | −0.307 | 0.0000 |
| VASP | r2scan+rvv10 (spin) | 500 | Li2O1 | 7.961 | 16 | −19.90133 |  | 0.0000 |
| VASP | r2scan+rvv10 | 600 | Li2O1 | 7.968 | 10 | −19.90801 | 0.002 | 0.0000 |
| VASP | r2scan+rvv10 | 600 | Li2O1 | 7.968 | 35 | −19.90823 | 0.003 | 0.0000 |
| VASP | r2scan+rvv10 (spin) | 500 | Ag2Li2 | 15.945 | 12 | −46.17970 |  | 0.0000 |
| VASP | r2scan+rvv10 | 600 | Ag2Li2 | 15.832 | 21 | −46.16756 | −0.049 | 0.0000 |
| VASP | r2scan+rvv10 (spin) | 500 | Ag2Li2 | 15.832 | 48 | −46.18369 |  | 0.0000 |
| VASP | r2scan+rvv10 | 500 | Ag2Li2 | 15.832 | 48 | −46.18368 |  | 0.0000 |
| VASP | r2scan+rvv10 | 600 | Ag2Li2 | 15.832 | 180 | −46.22216 | −0.615 | 0.0000 |
